# The study of a defect in HSE06 for S12: CaTi2V4O15

Its self-consistent runs, the preliminary ones and those for corrections included. Energies and band edges depend on the cutoff and k-points, and different programs and functionals share no zero. A gap that is reported also takes in k-points off these meshes
| Program | Functional | Cutoff (eV) | Cell | Å³/atom | k-points | Energy (eV) | Band edges on its mesh (eV) | Pressure (GPa) | Largest force (eV/Å) |
| --- | --- | --- | --- | --- | --- | --- | --- | --- | --- |
| Our DFT code | r2scan+rvv10 | 500 | Ca1Ti2V4O15 | 14.187 | 13 | −27041.13042 | 3.4550 6.3420 | 0.135 | 0.0537 |
| Our DFT code | r2scan+rvv10 | 500 | Ca1Ti2V4O15 | 14.204 | 13 | −27041.13110 | 3.4442 6.3257 | −0.004 | 0.0072 |
| Our DFT code | r2scan+rvv10 | 500 | Ca1Ti2V4O15 | 14.204 | 40 | −27041.13102 | 3.4512 6.3308 | −0.004 | 0.0072 |
| Our DFT code | r2scan (the frozen core as stored) | 500 | Ca1Ti2V4O15 | 14.204 | 13 | −27051.06568 | 3.4517 6.3345 | 0.791 | 0.0658 |
| Our DFT code | r2scan (the frozen core as stored) | 500 | Ca1Ti2V4O15 | 14.204 | 40 | −27051.06560 | 3.4587 6.3399 | 0.792 | 0.0658 |
| Our DFT code | r2scan (the frozen core as stored) | 500 | Ca1Ti2V4O15 | 14.204 | 40 | −27051.06560 | 3.4587 6.3399 |  |  |
| Our DFT code | hse06 (the frozen core as stored) | 500 | Ca1Ti2V4O15 | 14.204 | 13 | −26989.42343 | 2.8065 6.7900 |  |  |
| Our DFT code | r2scan (the frozen core as stored) | 500 | Ca1Ti2V4O15 | 14.204 | 25 | −27051.06566 | 3.4517 6.3345 | 0.792 | 0.0658 |
| VASP | r2scan | 420 | Ca1Ti2V4O15 | 14.204 | 25 | −240.79681 |  | 0.379 | 0.7867 |
| VASP | r2scan+rvv10 | 420 | Ca1Ti2V4O15 | 14.204 | 25 | −235.59585 |  | −0.455 | 0.8456 |
| Our DFT code | r2scan | 500 | Ca1Ti2V4O15 | 14.204 | 13 | −27051.05860 | 3.4539 6.3374 | 0.834 | 0.0589 |
| Our DFT code | r2scan | 500 | Ca1Ti2V4O15 | 14.204 | 40 | −27051.05852 | 3.4609 6.3427 | 0.834 | 0.0589 |
| Our DFT code | r2scan | 500 | Ca1Ti2V4O15 | 14.204 | 13 | −27051.05860 | 3.4539 6.3374 |  |  |
| Our DFT code | r2scan | 500 | Ca1Ti2V4O15 | 14.204 | 15 | −27051.05849 | 3.4543 6.3374 |  |  |

Its other runs
| Program | Run | Functional | Cutoff or basis | Atoms | k-mesh | Charge | Energy (eV) | Levels round the gap (eV) |
| --- | --- | --- | --- | --- | --- | --- | --- | --- |
| VASP | supercell | pbesol | 300 eV | 88 | one point |  | −770.65511 | −0.219 −0.218 2.393 2.427 |
| VASP | supercell | pbesol | 300 eV | 87 | one point | +2 | −764.31168 | −0.233 −0.203 1.128 1.886 |
| VASP | supercell | pbesol | 300 eV | 87 | one point | +2 | −766.18709 | −0.327 −0.271 2.239 2.289 |
| VASP | supercell | pbesol | 300 eV | 87 | one point | +2 | −766.11261 | −0.254 −0.236 1.984 2.185 |
| VASP | supercell | pbesol | 300 eV | 87 | one point |  | −761.54822 | −0.232 2.393 2.438 2.466 |
| VASP | supercell | pbesol | 300 eV | 87 | one point |  | −761.54738 | −0.232 2.395 2.440 2.465 |
| VASP | supercell | pbesol | 300 eV | 87 | one point | +1 | −763.93308 | −0.254 2.273 2.332 2.369; −0.306 −0.257 2.372 2.401 |
| VASP | supercell | pbesol | 300 eV | 87 | one point | +1 | −763.93414 | −0.257 2.271 2.332 2.370; −0.307 −0.260 2.371 2.400 |
| VASP | supercell | r2scan+rvv10 | 420 eV | 88 | one point |  | −942.53809 | −0.842 −0.840 2.172 2.198 |
| VASP | supercell | r2scan+rvv10 | 420 eV | 87 | one point | +2 | −936.49260 | −0.941 −0.880 2.011 2.051 |
| VASP | supercell distorted for a carrier | pbesol | 300 eV | 87 | one point | +2 | −765.83506 | −0.290 −0.240 1.689 1.822 |
| VASP | supercell distorted for a carrier | r2scan+rvv10 | 420 eV | 87 | one point | +2 | −936.05434 | −0.892 −0.842 1.305 1.447 |
| VASP | supercell | pbesol | 300 eV | 87 | one point | +2 | −766.18846 | −0.328 −0.275 2.237 2.288 |
| VASP | supercell | pbesol | 300 eV | 88 | one point |  | −770.65436 | −0.220 −0.218 2.389 2.424 |
| VASP | supercell | hse06 | 420 eV | 87 | one point | +2 | −907.63764 | −1.585 −1.516 2.440 2.490 |
| VASP | supercell | hse06 | 420 eV | 88 | one point |  | −914.34955 | −1.488 −1.484 2.598 2.633 |
| VASP | supercell | hse06 | 420 eV | 87 | one point | +1 | −905.88524 | −1.487 0.869 2.480 2.527; −1.506 −1.496 2.483 2.531 |
